# Carrier masses: Na2Li2TiSiF12, polymorph F2

The nominal charges in Na2Li2TiSiF12 are Na +1, Li +1, Ti +4, Si +4 and F -1.

Band edges (VASP, r²SCAN without spin–orbit coupling; interpolated by BoltzTraP2)
| State | Share that it stands for at 300 K | k-points | Valence top (eV) | Conduction bottom (eV) | Gap (eV) | Fit's miss at held-out points (meV) |
| --- | --- | --- | --- | --- | --- | --- |
| S19 | 0.98 | 68 | −1.986 | 3.415 | 5.402 | 0.5 |

Effective masses at 300 K and a net doping of 10¹⁷ per cm³, in mₑ (BoltzTraP2; the conductivity mass is the harmonic mean of three perpendicular axes; k and [u v w], a lattice direction within 8°, refer to the cell that was run, which may be oblique and unlike the conventional one, and directions in round brackets are Cartesian in its frame; ± is the largest change with a tenth of the k-points left out)
| State | Carriers | Edge's character in the run that relaxed the cell | Edge at k | Valleys there, with spin | Band's width (eV) | Conductivity mass | Lightest | Heaviest | Density-of-states mass |
| --- | --- | --- | --- | --- | --- | --- | --- | --- | --- |
| S19 | holes | F p 100% | (0.5, 0.5, 0.5) | 2 | 0.01 | over 30 | over 30 along [−1 1 2] | over 30 along (0.96, 0.00, −0.28) | flat |
| S19 | electrons | Ti d 87%, F p 12% | (0, 0, 0) | 2 | 0.01 | over 30 | over 30 along [−1 1 2] | over 30 along [2 1 −1] | flat |

The undoped crystal, with the gap for atoms at rest widened by 5.71 eV, as the dielectric-dependent hybrid of r²SCAN widens it
| State | T (K) | Gap (eV) | N_c (per cm³) | N_v (per cm³) | Carriers of each kind (per cm³) |
| --- | --- | --- | --- | --- | --- |
| S19 | 300 | 11.11 | 6.8×10²¹ | 6.5×10²¹ | 3.4×10⁻⁷² |
| S19 | 600 | 11.11 | 1.3×10²² | 1.1×10²² | 2.7×10⁻²⁵ |
| S19 | 900 | 11.11 | 1.6×10²² | 1.5×10²² | 1.2×10⁻⁹ |

No mobility from the Boltzmann equation
For holes: The holes' conductivity mass is over 3 electron masses, so they would go only about an atomic spacing between collisions, and band transport doesn't describe them.
For electrons: The electrons' conductivity mass is over 3 electron masses, so they would go only about an atomic spacing between collisions, and band transport doesn't describe them.

Wall time and hardware
VASP, r²SCAN, the density and the bands at 68 k-points, with their fit; 54 atoms; 1594 s on 60 CPUs (Intel Xeon)
BoltzTraP2, four fits of the bands with their transport sums; 54 atoms; 27 s on 4 CPUs (AMD EPYC)
BoltzTraP2, one fit with the sums for the Hall factor; 54 atoms; 35 s on 16 CPUs (Intel Xeon)
